# Phonons of Ag in DFT: Cs8Na8LiGaCuAgCl20

Calculated with VASP (r²SCAN+rVV10) and phonopy.

## The displacements

| Run | Atom | Displacement (Å) | Energy above the undisplaced cell (meV) | Restoring force over displacement (eV/Å²) | Electronic steps |
| --- | --- | --- | --- | --- | --- |
| 1 | Ag 1 | 0.0000 0.0141 0.0141 | 1.07 | 5.448 | 11 |
| 2 | Ag 1 | 0.0000 −0.0141 −0.0141 | 1.09 | 5.429 | 11 |

## The run that the report quotes

```
DAV:   5    -0.506518916863E+03    0.71787E-04   -0.92068E-04 15246   0.252E-01    0.504E-02
DAV:   6    -0.506518995705E+03   -0.78842E-04   -0.14455E-04 16720   0.673E-02    0.209E-02
DAV:   7    -0.506518994634E+03    0.10709E-05   -0.10613E-05 13422   0.207E-02    0.638E-03
DAV:   8    -0.506518987796E+03    0.68381E-05   -0.18038E-06  6352   0.123E-02    0.143E-03
DAV:   9    -0.506518985606E+03    0.21902E-05   -0.56694E-07  5682   0.570E-03    0.867E-04
DAV:  10    -0.506518986662E+03   -0.10558E-05   -0.45411E-07  5682   0.460E-03    0.606E-04
DAV:  11    -0.506518987460E+03   -0.79841E-06   -0.24697E-07  5642   0.403E-03
   1 F= -.50651899E+03 E0= -.50649534E+03  d E =-.472980E-01
```

```
  FREE ENERGIE OF THE ION-ELECTRON SYSTEM (eV)
  ---------------------------------------------------
  free  energy   TOTEN  =      -506.51898746 eV

  energy  without entropy=     -506.47168945  energy(sigma->0) =     -506.49533845
 POSITION                                       TOTAL-FORCE (eV/Angst)
 -----------------------------------------------------------------------------------
      2.03822      2.05236      2.05236         0.000000     -0.077048     -0.077048
      2.03822      4.07644      4.07644         0.000000      0.022464      0.022464
      2.03822      6.11466      6.11466         0.000000      0.020623      0.020623
      4.07644      2.03822      4.07644         0.011998     -0.001793      0.010009
      4.07644      4.07644      6.11466         0.000265      0.000328      0.000814
      4.07644      6.11466      8.15288        -0.011431      0.009611     -0.001098
      6.11466      2.03822      6.11466         0.011431     -0.001098      0.009611
      6.11466      4.07644      8.15288        -0.011998      0.010009     -0.001793
      6.11466      6.11466     10.19110        -0.000265      0.000814      0.000328
      4.07644      4.07644      2.03822         0.011998      0.010009     -0.001793
      4.07644      6.11466      4.07644         0.000265      0.000814      0.000328
      4.07644      8.15288      6.11466        -0.011431     -0.001098      0.009611
      6.11466      4.07644      4.07644         0.000639      0.000602      0.000602
      6.11466      6.11466      6.11466         0.000481      0.000504      0.000504
      6.11466      8.15288      8.15288         0.000282     -0.000567     -0.000567
      8.15288      4.07644      6.11466         0.000000     -0.001620     -0.002280
      8.15288      6.11466      8.15288         0.000000      0.001363     -0.001057
      8.15288      8.15288     10.19110         0.000000      0.000024      0.000711
      6.11466      6.11466      2.03822         0.011431      0.009611     -0.001098
      6.11466      8.15288      4.07644        -0.011998     -0.001793      0.010009
      6.11466     10.19110      6.11466        -0.000265      0.000328      0.000814
      8.15288      6.11466      4.07644         0.000000     -0.002280     -0.001620
      8.15288      8.15288      6.11466         0.000000     -0.001057      0.001363
      8.15288     10.19110      8.15288         0.000000      0.000711      0.000024
     10.19110      6.11466      6.11466        -0.000481      0.000504      0.000504
     10.19110      8.15288      8.15288        -0.000282     -0.000567     -0.000567
     10.19110     10.19110     10.19110        -0.000639      0.000602      0.000602
 -----------------------------------------------------------------------------------
    total drift:                                0.000079     -0.000452     -0.000452
```

## Frequencies at the wave vectors that the supercell holds, in THz

(0.333, 0.000, 0.000): 1.95 1.95 4.61

(0.000, 0.333, −0.333): 2.80 4.25 4.37

(0.000, 0.333, 0.333): 2.96 2.96 4.56

Further known sources of error: the mesh of k-points or wave vectors.
